# Phonons of B2PbF8 in DFT: AgB3PbF12

Calculated with VASP (r²SCAN+rVV10) and phonopy.

## The displacements

| Run | Atom | Displacement (Å) | Energy above the undisplaced cell (meV) | Restoring force over displacement (eV/Å²) | Electronic steps |
| --- | --- | --- | --- | --- | --- |
| 1 | B 1 | 0.0003 0.0002 −0.0200 | 8.42 | 34.668 | 9 |
| 2 | B 1 | 0.0120 0.0126 0.0098 | 8.37 | 34.065 | 9 |
| 3 | B 1 | 0.0118 −0.0128 0.0098 | 8.49 | 34.749 | 9 |
| 4 | F 19 | 0.0003 0.0002 −0.0200 | 3.46 | 10.285 | 9 |
| 5 | F 19 | 0.0120 0.0126 0.0098 | 3.12 | 8.690 | 9 |
| 6 | F 19 | 0.0118 −0.0128 0.0098 | 3.08 | 8.331 | 9 |
| 7 | F 37 | 0.0003 0.0002 −0.0200 | 2.92 | 7.437 | 9 |
| 8 | F 37 | 0.0120 0.0126 0.0098 | 6.69 | 25.623 | 9 |
| 9 | F 37 | 0.0118 −0.0128 0.0098 | 2.67 | 6.348 | 9 |
| 10 | F 55 | 0.0003 0.0002 −0.0200 | 2.91 | 7.461 | 9 |
| 11 | F 55 | 0.0120 0.0126 0.0098 | 2.68 | 6.297 | 9 |
| 12 | F 55 | 0.0118 −0.0128 0.0098 | 7.15 | 29.141 | 9 |
| 13 | F 73 | 0.0003 0.0002 −0.0200 | 7.06 | 27.650 | 9 |
| 14 | F 73 | 0.0120 0.0126 0.0098 | 4.05 | 13.034 | 9 |
| 15 | F 73 | 0.0118 −0.0128 0.0098 | 4.16 | 13.513 | 9 |
| 16 | Pb 91 | 0.0003 0.0002 −0.0200 | 2.50 | 5.323 | 10 |
| 17 | Pb 91 | 0.0120 0.0126 0.0098 | 2.30 | 4.263 | 10 |
| 18 | Pb 91 | 0.0118 −0.0128 0.0098 | 2.29 | 4.205 | 9 |
| 19 | B 1 | −0.0003 −0.0002 0.0200 | 8.99 | 38.012 | 9 |
| 20 | B 1 | −0.0120 −0.0126 −0.0098 | 8.65 | 36.668 | 9 |
| 21 | B 1 | −0.0118 0.0128 −0.0098 | 8.80 | 37.367 | 9 |
| 22 | F 19 | −0.0003 −0.0002 0.0200 | 3.50 | 10.020 | 9 |
| 23 | F 19 | −0.0120 −0.0126 −0.0098 | 3.22 | 8.577 | 9 |
| 24 | F 19 | −0.0118 0.0128 −0.0098 | 3.13 | 8.246 | 9 |
| 25 | F 37 | −0.0003 −0.0002 0.0200 | 2.93 | 7.398 | 9 |
| 26 | F 37 | −0.0120 −0.0126 −0.0098 | 7.04 | 28.642 | 9 |
| 27 | F 37 | −0.0118 0.0128 −0.0098 | 2.76 | 6.355 | 9 |
| 28 | F 55 | −0.0003 −0.0002 0.0200 | 2.98 | 7.502 | 9 |
| 29 | F 55 | −0.0120 −0.0126 −0.0098 | 2.72 | 6.264 | 9 |
| 30 | F 55 | −0.0118 0.0128 −0.0098 | 6.78 | 26.129 | 10 |
| 31 | F 73 | −0.0003 −0.0002 0.0200 | 7.55 | 31.079 | 9 |
| 32 | F 73 | −0.0120 −0.0126 −0.0098 | 3.95 | 12.568 | 9 |
| 33 | F 73 | −0.0118 0.0128 −0.0098 | 4.02 | 13.002 | 9 |
| 34 | Pb 91 | −0.0003 −0.0002 0.0200 | 2.51 | 5.318 | 9 |
| 35 | Pb 91 | −0.0120 −0.0126 −0.0098 | 2.29 | 4.277 | 9 |
| 36 | Pb 91 | −0.0118 0.0128 −0.0098 | 2.29 | 4.218 | 9 |

## The run that the report quotes

```
DAV:   3    -0.113145213008E+04    0.10406E-01   -0.36203E-01  1440   0.208E+00    0.903E-01
DAV:   4    -0.113144710958E+04    0.50205E-02   -0.22763E-02  1592   0.680E-01    0.549E-01
DAV:   5    -0.113144677359E+04    0.33600E-03   -0.14063E-02  1336   0.531E-01    0.101E-01
DAV:   6    -0.113144672024E+04    0.53344E-04   -0.54083E-04  1608   0.108E-01    0.639E-02
DAV:   7    -0.113144671559E+04    0.46553E-05   -0.33469E-04  1600   0.779E-02    0.118E-02
DAV:   8    -0.113144673049E+04   -0.14902E-04   -0.84597E-06   800   0.203E-02    0.342E-03
DAV:   9    -0.113144673291E+04   -0.24188E-05   -0.27971E-06   632   0.870E-03
   1 F= -.11314467E+04 E0= -.11314467E+04  d E =-.938354E-55
```

```
  FREE ENERGIE OF THE ION-ELECTRON SYSTEM (eV)
  ---------------------------------------------------
  free  energy   TOTEN  =     -1131.44673291 eV

  energy  without entropy=    -1131.44673291  energy(sigma->0) =    -1131.44673291
 POSITION                                       TOTAL-FORCE (eV/Angst)
 -----------------------------------------------------------------------------------
      3.82984      3.72312     -6.62827        -0.025737      0.009514     -0.764061
      8.27653      3.60794      4.57345        -0.005392     -0.000284     -0.008669
      6.01094     -3.66724     -1.05058         0.004623     -0.000390     -0.008451
     10.65305      1.21592     -1.01277        -0.000870     -0.003938     -0.007081
      1.42535      1.22676     -1.07083        -0.003792     -0.004160      0.003031
      6.03920      1.22134     -1.04180         0.004568     -0.004990      0.003318
      3.80187     -1.16526     -6.65705        -0.000989      0.002920     -0.007027
      8.24827     -1.28064      4.56467        -0.003779      0.003197      0.003145
      6.06746      6.10992     -1.03302         0.004624      0.004025      0.003340
     10.01141     -3.73959      6.73535         0.007694     -0.000063      0.037617
      7.83061      3.65097      1.13766        -0.007827      0.000374      0.008653
      5.56502     -3.62421     -4.48637         0.001958      0.000318      0.004760
     10.03967      1.14899      6.74413         0.001419     -0.003187      0.004759
      7.77408     -6.12618      1.12010        -0.012209     -0.012799     -0.003316
      5.59328      1.26437     -4.47759         0.013185     -0.020094      0.000539
      3.18850     -1.23218      1.09985         0.001394      0.004347      0.004889
      7.80234     -1.23761      1.12888        -0.012435      0.014256     -0.003354
     12.41619     -1.24303      1.15791         0.013273      0.020734      0.000089
      8.90907     -3.64369     -3.82396         0.001487      0.001306     -0.008814
      6.56081      3.63691      1.77104         0.010874      0.000671     -0.006288
      4.29522     -3.63827     -3.85299         0.004815      0.000542     -0.003178
      8.93733      1.24489     -3.81518         0.003447      0.002677     -0.002357
      6.50429     -6.14025      1.75348         0.010357      0.004443     -0.004039
      4.32348      1.25031     -3.84421         0.001589      0.009951     -0.005517
      2.08616     -1.13629     -9.45946         0.003422     -0.000590     -0.002349
      6.53255     -1.25167      1.76226         0.010458     -0.003437     -0.004085
     11.14640     -1.25709      1.79129         0.001321     -0.009090     -0.005490
      4.93248      3.62742      3.91104        -0.081731     -0.003350      0.120585
      9.54632      3.62200      3.94007        -0.003752     -0.000577      0.003099
      7.28074     -3.65318     -1.68396        -0.009997     -0.000610      0.005263
     11.75539      1.12002      9.54654        -0.004585      0.000566      0.003281
      2.69515      1.24082     -1.70421        -0.001972      0.003438     -0.000042
      7.30900      1.23540     -1.67518        -0.007104      0.001304      0.002168
      4.90421     -1.26116      3.90226        -0.004466     -0.002693      0.003224
      9.51806     -1.26658      3.93129        -0.002119     -0.004536     -0.000012
      7.33726      6.12398     -1.66640        -0.007147     -0.002445      0.002229
     10.68821     -2.58843      7.15200        -0.000127     -0.001264     -0.008937
      8.50741      4.80212      1.55431         0.003566     -0.002535     -0.000532
      6.24182     -2.47305     -4.06972        -0.001240     -0.003455     -0.000763
     10.71648      2.30015      7.16078         0.001346     -0.001435     -0.000340
      8.45089     -4.97503      1.53675         0.011225      0.005717      0.000527
      6.27008      2.41552     -4.06094        -0.006418      0.001669     -0.001975
      3.86530     -0.08103      1.51650        -0.000552     -0.005789     -0.002058
      8.47915     -0.08645      1.54553         0.002663     -0.007392     -0.000398
     13.09300     -0.09188      1.57456        -0.004704     -0.009726     -0.001749
      3.15333      2.57216     -7.06492         0.030053      0.059804      0.103211
      7.59973      2.45678      4.15680         0.003550      0.003317      0.001878
      5.33414     -4.81839     -1.46723        -0.002636      0.003107      0.000606
      9.97625      0.06476     -1.42942         0.000164      0.007030      0.002255
      0.74855      0.07561     -1.48748         0.002532      0.006012      0.000940
      5.36240      0.07018     -1.45845        -0.002098      0.004824     -0.000792
      3.12507     -2.31641     -7.07370        -0.001836      0.000923      0.000280
      7.57147     -2.43179      4.14802         0.001047      0.001635     -0.001815
      5.39066      4.95876     -1.44967        -0.005943     -0.001118     -0.004077
      9.93039     -2.52481     -1.40451         0.036245     -0.060257      0.100416
      7.58213      4.75579      4.19049         0.006748     -0.000370      0.000397
      5.31654     -2.51939     -1.43354         0.000727      0.000324     -0.002052
      9.95865      2.36376     -1.39573         0.002176      0.001660     -0.001931
      7.52561     -5.02137      4.17293         0.003898      0.001355     -0.003212
      5.34480      2.36919     -1.42476        -0.002484      0.004684     -0.006763
      3.10747     -0.01741     -7.04001         0.004128     -0.004643      0.000058
      7.55387     -0.13279      4.18171         0.005563     -0.003083     -0.000540
     12.16772     -0.13821      4.21074         0.001296     -0.001338     -0.003511
      3.91116      2.50854      1.49160        -0.004109     -0.001002     -0.006871
      8.52501      2.50312      1.52062         0.000186     -0.000913      0.002151
      6.25942     -4.77205     -4.10341        -0.004393      0.000583      0.000716
     10.73408      0.00114      7.12710        -0.004477      0.003120      0.000269
      1.67383      0.12195     -4.12365        -0.000780      0.003765      0.002387
      6.28768      0.11652     -4.09463        -0.007722      0.006714     -0.000164
      3.88290     -2.38003      1.48282        -0.002538     -0.001261      0.001927
      8.49675     -2.38546      1.51184         0.008083     -0.009699      0.003205
      6.31594      5.00510     -4.08585        -0.009127     -0.004567     -0.000264
     12.23981     -1.22402     -0.22281        -0.004407     -0.003690      0.007740
      3.01212     -1.21317     -0.28086        -0.001740      0.001068     -0.002108
      7.62597     -1.21859     -0.25184        -0.001972      0.000018      0.004090
      5.38864     -3.60519     -5.86709        -0.001852      0.000540     -0.003063
      9.83503     -3.72057      5.35464        -0.002348      0.001556     -0.022259
      7.65423      3.66998     -0.24306        -0.001516      0.000932     -0.005163
      5.41690      1.28339     -5.85831        -0.004685      0.004957      0.007930
      9.86329      1.16801      5.36342        -0.001753      0.001601     -0.001973
      7.59770     -6.10717     -0.26062        -0.001825      0.001602      0.004023
      1.60173      1.20775      0.30989         0.001375     -0.000533     -0.001954
      6.21558      1.20232      0.33892         0.002013     -0.000688     -0.003332
     10.82943      1.19690      0.36795         0.001968     -0.001670      0.002599
      8.42465     -1.29965      5.94539         0.001426     -0.000332     -0.002062
      6.24384      6.09090      0.34770         0.001967     -0.000890     -0.003277
      3.97825     -1.18428     -5.27633         0.002015     -0.001021      0.002632
      8.45291      3.58892      5.95417         0.001521     -0.000547      0.004973
      6.18732     -3.68625      0.33014         0.002677     -0.000933      0.004134
      4.00651      3.70430     -5.26755         0.044596     -0.006222      0.366495
      1.28612      1.30326     -8.38507         0.014328      0.013438      0.006462
      5.73251      1.18788      2.83665        -0.013826      0.024712      0.002779
     10.34636      1.18245      2.86568        -0.001343      0.006392      0.001775
      8.10903     -1.20415     -2.74957         0.013815     -0.013539      0.006352
      5.76077      6.07645      2.84543        -0.013402     -0.023923      0.002744
      3.49518     -1.19872     -2.77860        -0.001394     -0.006260      0.001796
      8.13730      3.68443     -2.74079         0.007388     -0.000002      0.004608
      5.70425     -3.70070      2.82787        -0.003996      0.000074      0.001042
      3.52345      3.68985     -2.76982        -0.007645     -0.000386      0.070676
 -----------------------------------------------------------------------------------
    total drift:                                0.000132      0.000026      0.000222
```

## Frequencies at the wave vectors that the supercell holds, in THz

(0.333, 0.000, −0.333): 0.34 1.36 1.75 2.27 2.53 2.56 2.74 3.16 3.46 3.57 3.75 3.92 4.45 4.67 5.49 10.34 10.53 10.94 11.01 15.14 15.45 15.53 15.63 15.88 15.98 23.36 23.44 28.89 30.18 30.82 31.00 31.14 34.26

(0.000, 0.333, −0.333): 0.98 1.58 2.08 2.37 2.85 2.90 3.01 3.24 3.66 3.87 4.19 4.37 4.59 4.65 5.86 10.44 10.52 10.79 11.07 15.17 15.34 15.37 15.80 15.83 16.07 23.25 23.32 28.78 28.82 30.28 31.09 31.85 35.11

(0.333, 0.333, 0.333): 1.29 1.39 1.93 2.20 2.62 2.92 3.30 3.33 3.65 4.04 4.16 4.50 4.83 4.94 5.31 10.18 10.56 10.77 11.02 15.08 15.26 15.29 15.75 15.88 16.20 23.26 23.35 29.02 30.08 30.40 31.24 31.98 32.91

(−0.333, 0.333, 0.000): 1.29 1.44 1.87 2.16 2.58 2.92 3.29 3.36 3.68 4.04 4.25 4.49 4.84 4.89 5.29 10.23 10.49 10.73 11.08 15.08 15.26 15.29 15.78 15.89 16.17 23.27 23.34 29.09 29.96 30.36 31.29 31.76 33.18

Further known sources of error: the phonons' missing dipole–dipole term.
